# Thermodynamic integration for F1-1: Na3Hg2HN6O19

Its self-consistent runs, the preliminary ones and those for corrections included. Energies and band edges depend on the cutoff and k-points, and different programs and functionals share no zero
| Program | Functional | Cutoff (eV) | Cell | Å³/atom | k-points | Energy (eV) | Pressure (GPa) | Largest force (eV/Å) |
| --- | --- | --- | --- | --- | --- | --- | --- | --- |
| VASP | r2scan+rvv10 | 600 | Na6Hg4N12H2O38 | 12.059 | 8 | −593.39198 | −0.097 | 0.0696 |
| VASP | r2scan+rvv10 | 600 | Na12Hg8N24H4O76 | 14.443 | 2 | −1162.58848 | −1.277 | 5.3606 |
| VASP | r2scan+rvv10 | 600 | Na12Hg8N24H4O76 | 14.644 | 3 | −1160.25299 | −1.742 | 10.1930 |
| VASP | r2scan+rvv10 | 600 | Na6Hg4N12H2O38 | 16.276 | 4 | −575.38211 | 1.809 | 8.1401 |
| VASP | r2scan+rvv10 | 600 | Na12Hg8N24H4O76 | 12.304 | 2 | −1182.68155 | 0.629 | 3.4104 |
| VASP | r2scan+rvv10 | 600 | Na12Hg8N24H4O76 | 17.371 | 3 | −1148.93509 | −2.153 | 8.0707 |
| VASP | r2scan+rvv10 | 600 | Na6Hg4N12H2O38 | 16.655 | 4 | −573.42352 | 0.449 | 9.4513 |
| VASP | r2scan+rvv10 | 600 | Na12Hg8N24H4O76 | 13.827 | 2 | −1167.87633 | −0.200 | 8.1692 |
| VASP | r2scan+rvv10 | 600 | Na12Hg8N24H4O76 | 13.393 | 3 | −1173.30503 | 0.010 | 6.6574 |
| VASP | r2scan+rvv10 | 600 | Na6Hg4N12H2O38 | 15.391 | 4 | −579.26210 | −2.668 | 8.4996 |
| VASP | r2scan+rvv10 | 600 | Na12Hg8N24H4O76 | 13.332 | 2 | −1173.92926 | 0.031 | 5.8003 |
| VASP | r2scan+rvv10 | 600 | Na12Hg8N24H4O76 | 12.552 | 3 | −1181.38169 | −0.289 | 4.2811 |
| VASP | r2scan+rvv10 | 600 | Na6Hg4N12H2O38 | 12.521 | 4 | −589.33959 | 1.363 | 3.5654 |
| VASP | r2scan+rvv10 | 600 | Na12Hg8N24H4O76 | 16.505 | 2 | −1142.80145 | −0.108 | 8.6581 |
